# Molecular dynamics: survival, melting and thermal motion: CsNa5O3, polymorph S3

The nominal charges in CsNa5O3 are Cs +1, Na +1 and O -2.

Heating polymorph S3 at 20 K/ps and zero pressure in the learned potential (288 atoms, classical nuclei, and no surface, so a crystal superheats); ± is the standard error over runs, or half the step between readings if larger
run   mean order stays under 0.25 (K)  all atoms flow (K)  run ended (K)
1     1560                             1600                1760, flowing
2     1520                             1520                1720, flowing
3     1600                             1600                1800, flowing
mean  1560 ± 23                        1573 ± 27

The melt less the crystal, both at 1120 K; ± is from five blocks of 8 ps in all, doubled for their correlation, and leaves out slower swings of the melt, which may not have settled in so short a run
enthalpy, the heat of melting (meV/atom)  123 ± 8
change of volume (Å³/atom)                2.08 ± 0.22

A slab of the crystal beside its melt, which began as a third of the box, 40 ps at each temperature after 4 ps of settling; the rise is between the run's first and last 6 ps, so it misses what melted sooner and can be small where the slab has gone; ± is from the enthalpy's scatter, allowing for its correlation; only growth shows that a run is below the melting point, since a slab can stand this long above it
T (K)  enthalpy's rise (% of the heat of melting)  slab's atoms still in place, steadiest element (%)  melt on the lattice (%)
900    3 ± 3                                       50                                                  5 to 3
1010   -2 ± 4                                      99                                                  3 to 5
1120   10 ± 4                                      92                                                  4 to 3
1230   15 ± 5                                      1                                                   4 to 5
1340   20 ± 5                                      5                                                   4 to 5
1460   46 ± 6                                      0                                                   5 to 3

Fixed temperatures, 50 ps each; ± is from five blocks; the enthalpy is from the crystal at rest; order is 1 at rest, and falls to 0 in a liquid but also where whole layers slide or groups turn; moves are over the last 40 ps, after settling; relaxed is the last frame at 0 K against the start
T set (K)  found (K)  enthalpy (meV/atom)  V (Å³/atom)     mean order  elements' order  atoms beyond 2 Å, 6 Å (%)  relaxed (meV/atom)
300        300        79.4 ± 0.5           17.145 ± 0.028  0.94        0.93 to 0.96     0, 0                       0.0
475        476        127.6 ± 1.2          17.449 ± 0.029  0.92        0.90 to 0.95     0, 0                       0.0
650        651        177.4 ± 0.8          17.820 ± 0.037  0.69        0.62 to 0.71     0, 0                       0.2
850        837        232.4 ± 2.9          18.243 ± 0.031  0.80        0.76 to 0.87     0, 0                       0.0
1025       1030       294.9 ± 3.1          18.613 ± 0.087  0.55        0.43 to 0.60     10, 1                      0.1

Straight lines through the runs set at 300, 475, 650 and 850 K, against the temperatures found
volume expansion (10⁻⁶/K)  116 ± 4
heat capacity (k/atom)     3.31 ± 0.06

Motion with no defects put in: the thermal factor B at 300 K, which is 8π² times an atom's variance along one direction, among those that kept to one site; and the moves from start to end of 40 ps at 1025 K; D is an upper limit where under two atoms went 6 Å
element  B (Å²)       atoms in B  atoms beyond 2 Å  beyond 6 Å  D (cm²/s)
O        0.77 ± 0.01  96          0 of 96           0           not resolved
Na       1.04 ± 0.01  160         28 of 160         2           8.21e-7 ± 2.20e-7
Cs       1.43 ± 0.04  32          0 of 32           0           not resolved

Configurations for which the potential warned that its answers are less reliable, which the errors here leave out
in                        share (%)  because
the heating               2          two atoms were unusually close
the runs beside the melt  7          two atoms were unusually close

Wall time and hardware
Molecular dynamics (heating, beside the melt, fixed temperatures, with vacancies) in the learned potential, 288 to 864 atoms, 731681 configurations: 2572 s on one NVIDIA H100
